# Tests for magnetic moments: HfMo3F22

The nominal charges in HfMo3F22 are Hf +4, Mo +6 and F -1.

Our DFT code, spin-polarised r²SCAN, polymorph S290, seeded moments: parallel (some lines and columns)
Crystal: 52 atoms, lattice volume = 764.338 Å³
Starting moments: Σ|m| = 52 μB on 52 of 52 sites
SCF iter   1: F=-96836.842070 eV  dr2=1.27e2  M=0.853 μB ∫|m|=8.512 μB
SCF iter   2: F=-96905.872741 eV  dr2=3.64e1  M=0.000 μB ∫|m|=6.333 μB
SCF iter  10: F=-96924.453383 eV  dr2=1.09e-3  M=0.000 μB ∫|m|=0.363 μB
SCF iter  19: F=-96924.457119 eV  dr2=6.73e-10  M=0.000 μB ∫|m|=0.000 μB
SCF converged after 19 iterations
Magnetization: 0.0000 μB (222.0000 up, 222.0000 down)
Absolute magnetization: 0.0000 μB (∫|ρ↑−ρ↓|, with the PAW one-centre terms)
E sigma→0 (E₀):  -96924.457119 eV

Our DFT code, spin-polarised r²SCAN, polymorph S290, seeded moments: opposed 1 (some lines and columns)
Crystal: 52 atoms, lattice volume = 764.338 Å³
Starting moments: Σ|m| = 52 μB on 52 of 52 sites
SCF iter   1: F=-96843.355776 eV  dr2=1.19e2  M=-0.000 μB ∫|m|=10.382 μB
SCF iter   2: F=-96916.014413 eV  dr2=1.82e1  M=0.000 μB ∫|m|=8.181 μB
SCF iter  11: F=-96924.456774 eV  dr2=2.40e-5  M=0.000 μB ∫|m|=0.112 μB
SCF iter  20: F=-96924.457119 eV  dr2=3.47e-11  M=0.000 μB ∫|m|=0.000 μB
SCF converged after 20 iterations
Magnetization: 0.0000 μB (222.0000 up, 222.0000 down)
Absolute magnetization: 0.0000 μB (∫|ρ↑−ρ↓|, with the PAW one-centre terms)
E sigma→0 (E₀):  -96924.457119 eV

Our DFT code, spin-polarised r²SCAN, polymorph S290, seeded moments: opposed 2 (some lines and columns)
Crystal: 52 atoms, lattice volume = 764.338 Å³
Starting moments: Σ|m| = 52 μB on 52 of 52 sites
SCF iter   1: F=-96842.895446 eV  dr2=1.20e2  M=-0.000 μB ∫|m|=9.842 μB
SCF iter   2: F=-96916.110574 eV  dr2=1.81e1  M=0.000 μB ∫|m|=7.726 μB
SCF iter  10: F=-96924.455254 eV  dr2=2.72e-4  M=0.000 μB ∫|m|=0.260 μB
SCF iter  19: F=-96924.457119 eV  dr2=1.41e-10  M=0.000 μB ∫|m|=0.000 μB
SCF converged after 19 iterations
Magnetization: 0.0000 μB (222.0000 up, 222.0000 down)
Absolute magnetization: 0.0000 μB (∫|ρ↑−ρ↓|, with the PAW one-centre terms)
E sigma→0 (E₀):  -96924.457119 eV

Our DFT code, spin-polarised r²SCAN, polymorph F1 (state F1-1), seeded moments: parallel (some lines and columns)
Crystal: 52 atoms, lattice volume = 709.898 Å³
Starting moments: Σ|m| = 52 μB on 52 of 52 sites
SCF iter   1: F=-96806.789299 eV  dr2=1.57e2  M=2.902 μB ∫|m|=9.355 μB
SCF iter   2: F=-96905.376476 eV  dr2=3.70e1  M=0.000 μB ∫|m|=6.391 μB
SCF iter  11: F=-96924.670844 eV  dr2=4.33e-4  M=0.000 μB ∫|m|=0.141 μB
SCF iter  20: F=-96924.671390 eV  dr2=2.04e-10  M=0.000 μB ∫|m|=0.000 μB
SCF converged after 20 iterations
Magnetization: 0.0000 μB (222.0000 up, 222.0000 down)
Absolute magnetization: 0.0001 μB (∫|ρ↑−ρ↓|, with the PAW one-centre terms)
E sigma→0 (E₀):  -96924.671390 eV

Our DFT code, spin-polarised r²SCAN, polymorph F1 (state F1-1), seeded moments: opposed 1 (some lines and columns)
Crystal: 52 atoms, lattice volume = 709.898 Å³
Starting moments: Σ|m| = 52 μB on 52 of 52 sites
SCF iter   1: F=-96840.540518 eV  dr2=1.23e2  M=0.000 μB ∫|m|=10.368 μB
SCF iter   2: F=-96915.609236 eV  dr2=1.91e1  M=0.000 μB ∫|m|=8.200 μB
SCF iter  10: F=-96924.669097 eV  dr2=3.06e-4  M=0.000 μB ∫|m|=0.296 μB
SCF iter  19: F=-96924.671390 eV  dr2=3.16e-10  M=0.000 μB ∫|m|=0.000 μB
SCF converged after 19 iterations
Magnetization: 0.0000 μB (222.0000 up, 222.0000 down)
Absolute magnetization: 0.0000 μB (∫|ρ↑−ρ↓|, with the PAW one-centre terms)
E sigma→0 (E₀):  -96924.671390 eV

Our DFT code, spin-polarised r²SCAN, polymorph F1 (state F1-1), seeded moments: opposed 2 (some lines and columns)
Crystal: 52 atoms, lattice volume = 709.898 Å³
Starting moments: Σ|m| = 52 μB on 52 of 52 sites
SCF iter   1: F=-96841.827970 eV  dr2=1.22e2  M=0.000 μB ∫|m|=9.614 μB
SCF iter   2: F=-96915.712314 eV  dr2=1.92e1  M=0.000 μB ∫|m|=7.570 μB
SCF iter  10: F=-96924.669164 eV  dr2=2.97e-4  M=0.000 μB ∫|m|=0.285 μB
SCF iter  19: F=-96924.671390 eV  dr2=3.53e-10  M=0.000 μB ∫|m|=0.000 μB
SCF converged after 19 iterations
Magnetization: 0.0000 μB (222.0000 up, 222.0000 down)
Absolute magnetization: 0.0000 μB (∫|ρ↑−ρ↓|, with the PAW one-centre terms)
E sigma→0 (E₀):  -96924.671390 eV

Our DFT code, spin-polarised r²SCAN, polymorph S1, seeded moments: parallel (some lines and columns)
Crystal: 52 atoms, lattice volume = 704.003 Å³
Starting moments: Σ|m| = 52 μB on 52 of 52 sites
SCF iter   1: F=-96811.939330 eV  dr2=1.53e2  M=2.412 μB ∫|m|=9.137 μB
SCF iter   2: F=-96905.107224 eV  dr2=3.77e1  M=0.000 μB ∫|m|=6.383 μB
SCF iter  10: F=-96924.757820 eV  dr2=1.77e-3  M=0.000 μB ∫|m|=0.358 μB
SCF iter  19: F=-96924.760656 eV  dr2=9.05e-10  M=0.000 μB ∫|m|=0.000 μB
SCF converged after 19 iterations
Magnetization: 0.0000 μB (222.0000 up, 222.0000 down)
Absolute magnetization: 0.0000 μB (∫|ρ↑−ρ↓|, with the PAW one-centre terms)
E sigma→0 (E₀):  -96924.760656 eV

Our DFT code, spin-polarised r²SCAN, polymorph S1, seeded moments: opposed 1 (some lines and columns)
Crystal: 52 atoms, lattice volume = 704.003 Å³
Starting moments: Σ|m| = 52 μB on 52 of 52 sites
SCF iter   1: F=-96838.962182 eV  dr2=1.25e2  M=0.000 μB ∫|m|=10.539 μB
SCF iter   2: F=-96915.542352 eV  dr2=1.94e1  M=0.000 μB ∫|m|=8.219 μB
SCF iter  10: F=-96924.758113 eV  dr2=3.34e-4  M=0.000 μB ∫|m|=0.311 μB
SCF iter  19: F=-96924.760656 eV  dr2=1.25e-10  M=0.000 μB ∫|m|=0.000 μB
SCF converged after 19 iterations
Magnetization: 0.0000 μB (222.0000 up, 222.0000 down)
Absolute magnetization: 0.0000 μB (∫|ρ↑−ρ↓|, with the PAW one-centre terms)
E sigma→0 (E₀):  -96924.760656 eV

Our DFT code, spin-polarised r²SCAN, polymorph S1, seeded moments: opposed 2 (some lines and columns)
Crystal: 52 atoms, lattice volume = 704.003 Å³
Starting moments: Σ|m| = 52 μB on 52 of 52 sites
SCF iter   1: F=-96838.211912 eV  dr2=1.26e2  M=-0.000 μB ∫|m|=9.597 μB
SCF iter   2: F=-96915.703061 eV  dr2=1.93e1  M=0.000 μB ∫|m|=7.368 μB
SCF iter  10: F=-96924.758450 eV  dr2=2.85e-4  M=0.000 μB ∫|m|=0.281 μB
SCF iter  19: F=-96924.760656 eV  dr2=1.57e-10  M=0.000 μB ∫|m|=0.000 μB
SCF converged after 19 iterations
Magnetization: 0.0000 μB (222.0000 up, 222.0000 down)
Absolute magnetization: 0.0000 μB (∫|ρ↑−ρ↓|, with the PAW one-centre terms)
E sigma→0 (E₀):  -96924.760656 eV

Our DFT code, spin-polarised r²SCAN, polymorph S14, seeded moments: parallel (some lines and columns)
Crystal: 52 atoms, lattice volume = 713.542 Å³
Starting moments: Σ|m| = 52 μB on 52 of 52 sites
SCF iter   1: F=-96817.313516 eV  dr2=1.48e2  M=2.012 μB ∫|m|=9.004 μB
SCF iter   2: F=-96903.301754 eV  dr2=4.03e1  M=0.000 μB ∫|m|=6.347 μB
SCF iter  11: F=-96924.606053 eV  dr2=2.78e-4  M=0.000 μB ∫|m|=0.137 μB
SCF iter  21: F=-96924.606530 eV  dr2=2.78e-10  M=0.000 μB ∫|m|=0.000 μB
SCF converged after 21 iterations
Magnetization: 0.0000 μB (222.0000 up, 222.0000 down)
Absolute magnetization: 0.0001 μB (∫|ρ↑−ρ↓|, with the PAW one-centre terms)
E sigma→0 (E₀):  -96924.606530 eV

Our DFT code, spin-polarised r²SCAN, polymorph S14, seeded moments: opposed 1 (some lines and columns)
Crystal: 52 atoms, lattice volume = 713.542 Å³
Starting moments: Σ|m| = 52 μB on 52 of 52 sites
SCF iter   1: F=-96839.377259 eV  dr2=1.25e2  M=0.000 μB ∫|m|=10.351 μB
SCF iter   2: F=-96914.814210 eV  dr2=2.02e1  M=0.000 μB ∫|m|=8.086 μB
SCF iter  11: F=-96924.606194 eV  dr2=4.58e-5  M=0.000 μB ∫|m|=0.108 μB
SCF iter  20: F=-96924.606530 eV  dr2=3.37e-10  M=0.000 μB ∫|m|=0.000 μB
SCF converged after 20 iterations
Magnetization: 0.0000 μB (222.0000 up, 222.0000 down)
Absolute magnetization: 0.0000 μB (∫|ρ↑−ρ↓|, with the PAW one-centre terms)
E sigma→0 (E₀):  -96924.606530 eV

Our DFT code, spin-polarised r²SCAN, polymorph S14, seeded moments: opposed 2 (some lines and columns)
Crystal: 52 atoms, lattice volume = 713.542 Å³
Starting moments: Σ|m| = 52 μB on 52 of 52 sites
SCF iter   1: F=-96839.336052 eV  dr2=1.25e2  M=0.000 μB ∫|m|=9.816 μB
SCF iter   2: F=-96914.936364 eV  dr2=2.02e1  M=0.000 μB ∫|m|=7.569 μB
SCF iter  11: F=-96924.606232 eV  dr2=5.59e-5  M=0.000 μB ∫|m|=0.097 μB
SCF iter  20: F=-96924.606530 eV  dr2=3.96e-10  M=0.000 μB ∫|m|=0.000 μB
SCF converged after 20 iterations
Magnetization: 0.0000 μB (222.0000 up, 222.0000 down)
Absolute magnetization: 0.0000 μB (∫|ρ↑−ρ↓|, with the PAW one-centre terms)
E sigma→0 (E₀):  -96924.606530 eV

Our DFT code, spin-polarised r²SCAN, polymorph S15, seeded moments: parallel (some lines and columns)
Crystal: 52 atoms, lattice volume = 709.205 Å³
Starting moments: Σ|m| = 52 μB on 52 of 52 sites
SCF iter   1: F=-96807.488089 eV  dr2=1.56e2  M=2.879 μB ∫|m|=9.364 μB
SCF iter   2: F=-96905.490666 eV  dr2=3.67e1  M=0.000 μB ∫|m|=6.390 μB
SCF iter  11: F=-96924.621988 eV  dr2=4.47e-4  M=0.000 μB ∫|m|=0.132 μB
SCF iter  20: F=-96924.622199 eV  dr2=2.13e-10  M=0.000 μB ∫|m|=0.000 μB
SCF converged after 20 iterations
Magnetization: 0.0000 μB (222.0000 up, 222.0000 down)
Absolute magnetization: 0.0001 μB (∫|ρ↑−ρ↓|, with the PAW one-centre terms)
E sigma→0 (E₀):  -96924.622199 eV

Our DFT code, spin-polarised r²SCAN, polymorph S15, seeded moments: opposed 1 (some lines and columns)
Crystal: 52 atoms, lattice volume = 709.205 Å³
Starting moments: Σ|m| = 52 μB on 52 of 52 sites
SCF iter   1: F=-96841.509373 eV  dr2=1.22e2  M=0.000 μB ∫|m|=10.300 μB
SCF iter   2: F=-96915.648662 eV  dr2=1.90e1  M=0.000 μB ∫|m|=8.060 μB
SCF iter  10: F=-96924.620042 eV  dr2=3.13e-4  M=0.000 μB ∫|m|=0.282 μB
SCF iter  19: F=-96924.622199 eV  dr2=2.60e-10  M=0.000 μB ∫|m|=0.000 μB
SCF converged after 19 iterations
Magnetization: 0.0000 μB (222.0000 up, 222.0000 down)
Absolute magnetization: 0.0000 μB (∫|ρ↑−ρ↓|, with the PAW one-centre terms)
E sigma→0 (E₀):  -96924.622199 eV

Our DFT code, spin-polarised r²SCAN, polymorph S15, seeded moments: opposed 2 (some lines and columns)
Crystal: 52 atoms, lattice volume = 709.205 Å³
Starting moments: Σ|m| = 52 μB on 52 of 52 sites
SCF iter   1: F=-96842.137655 eV  dr2=1.21e2  M=0.000 μB ∫|m|=9.902 μB
SCF iter   2: F=-96915.762495 eV  dr2=1.90e1  M=0.000 μB ∫|m|=7.854 μB
SCF iter  10: F=-96924.619957 eV  dr2=3.05e-4  M=0.000 μB ∫|m|=0.292 μB
SCF iter  19: F=-96924.622199 eV  dr2=3.76e-10  M=0.000 μB ∫|m|=0.000 μB
SCF converged after 19 iterations
Magnetization: 0.0000 μB (222.0000 up, 222.0000 down)
Absolute magnetization: 0.0000 μB (∫|ρ↑−ρ↓|, with the PAW one-centre terms)
E sigma→0 (E₀):  -96924.622199 eV

Our DFT code, spin-polarised r²SCAN, polymorph S16, seeded moments: parallel (some lines and columns)
Crystal: 52 atoms, lattice volume = 718.520 Å³
Starting moments: Σ|m| = 52 μB on 52 of 52 sites
SCF iter   1: F=-96826.937178 eV  dr2=1.37e2  M=1.499 μB ∫|m|=8.679 μB
SCF iter   2: F=-96905.461122 eV  dr2=3.72e1  M=0.000 μB ∫|m|=6.339 μB
SCF iter  10: F=-96924.632499 eV  dr2=1.42e-3  M=0.000 μB ∫|m|=0.362 μB
SCF iter  19: F=-96924.636095 eV  dr2=9.61e-10  M=0.000 μB ∫|m|=0.000 μB
SCF converged after 19 iterations
Magnetization: 0.0000 μB (222.0000 up, 222.0000 down)
Absolute magnetization: 0.0000 μB (∫|ρ↑−ρ↓|, with the PAW one-centre terms)
E sigma→0 (E₀):  -96924.636095 eV

Our DFT code, spin-polarised r²SCAN, polymorph S16, seeded moments: opposed 1 (some lines and columns)
Crystal: 52 atoms, lattice volume = 718.520 Å³
Starting moments: Σ|m| = 52 μB on 52 of 52 sites
SCF iter   1: F=-96842.471516 eV  dr2=1.21e2  M=-0.000 μB ∫|m|=10.108 μB
SCF iter   2: F=-96915.765112 eV  dr2=1.89e1  M=0.000 μB ∫|m|=8.065 μB
SCF iter  10: F=-96924.633843 eV  dr2=2.60e-4  M=0.000 μB ∫|m|=0.295 μB
SCF iter  19: F=-96924.636095 eV  dr2=2.23e-10  M=0.000 μB ∫|m|=0.000 μB
SCF converged after 19 iterations
Magnetization: 0.0000 μB (222.0000 up, 222.0000 down)
Absolute magnetization: 0.0000 μB (∫|ρ↑−ρ↓|, with the PAW one-centre terms)
E sigma→0 (E₀):  -96924.636095 eV

Our DFT code, spin-polarised r²SCAN, polymorph S16, seeded moments: opposed 2 (some lines and columns)
Crystal: 52 atoms, lattice volume = 718.520 Å³
Starting moments: Σ|m| = 52 μB on 52 of 52 sites
SCF iter   1: F=-96842.793600 eV  dr2=1.21e2  M=0.000 μB ∫|m|=9.588 μB
SCF iter   2: F=-96915.845388 eV  dr2=1.89e1  M=0.000 μB ∫|m|=7.575 μB
SCF iter  10: F=-96924.633894 eV  dr2=2.69e-4  M=0.000 μB ∫|m|=0.285 μB
SCF iter  19: F=-96924.636095 eV  dr2=2.15e-10  M=0.000 μB ∫|m|=0.000 μB
SCF converged after 19 iterations
Magnetization: 0.0000 μB (222.0000 up, 222.0000 down)
Absolute magnetization: 0.0000 μB (∫|ρ↑−ρ↓|, with the PAW one-centre terms)
E sigma→0 (E₀):  -96924.636095 eV

Our DFT code, spin-polarised r²SCAN, polymorph S254, seeded moments: parallel (some lines and columns)
Crystal: 52 atoms, lattice volume = 755.900 Å³
Starting moments: Σ|m| = 52 μB on 52 of 52 sites
SCF iter   1: F=-96843.459817 eV  dr2=1.21e2  M=0.322 μB ∫|m|=8.496 μB
SCF iter   2: F=-96916.979722 eV  dr2=1.80e1  M=0.000 μB ∫|m|=6.274 μB
SCF iter  10: F=-96924.456310 eV  dr2=1.98e-4  M=0.000 μB ∫|m|=0.300 μB
SCF iter  18: F=-96924.458113 eV  dr2=4.88e-10  M=0.000 μB ∫|m|=0.000 μB
SCF converged after 18 iterations
Magnetization: 0.0000 μB (222.0000 up, 222.0000 down)
Absolute magnetization: 0.0000 μB (∫|ρ↑−ρ↓|, with the PAW one-centre terms)
E sigma→0 (E₀):  -96924.458113 eV

Our DFT code, spin-polarised r²SCAN, polymorph S254, seeded moments: opposed 1 (some lines and columns)
Crystal: 52 atoms, lattice volume = 755.900 Å³
Starting moments: Σ|m| = 52 μB on 52 of 52 sites
SCF iter   1: F=-96844.008398 eV  dr2=1.19e2  M=0.000 μB ∫|m|=10.695 μB
SCF iter   2: F=-96916.050917 eV  dr2=1.82e1  M=0.000 μB ∫|m|=8.408 μB
SCF iter  10: F=-96924.456152 eV  dr2=2.37e-4  M=0.000 μB ∫|m|=0.276 μB
SCF iter  19: F=-96924.458113 eV  dr2=2.80e-10  M=0.000 μB ∫|m|=0.000 μB
SCF converged after 19 iterations
Magnetization: 0.0000 μB (222.0000 up, 222.0000 down)
Absolute magnetization: 0.0000 μB (∫|ρ↑−ρ↓|, with the PAW one-centre terms)
E sigma→0 (E₀):  -96924.458113 eV

Our DFT code, spin-polarised r²SCAN, polymorph S254, seeded moments: opposed 2 (some lines and columns)
Crystal: 52 atoms, lattice volume = 755.900 Å³
Starting moments: Σ|m| = 52 μB on 52 of 52 sites
SCF iter   1: F=-96844.768637 eV  dr2=1.18e2  M=0.000 μB ∫|m|=9.703 μB
SCF iter   2: F=-96916.191626 eV  dr2=1.81e1  M=0.000 μB ∫|m|=7.678 μB
SCF iter  10: F=-96924.455898 eV  dr2=2.77e-4  M=0.000 μB ∫|m|=0.286 μB
SCF iter  19: F=-96924.458113 eV  dr2=4.05e-10  M=0.000 μB ∫|m|=0.000 μB
SCF converged after 19 iterations
Magnetization: 0.0000 μB (222.0000 up, 222.0000 down)
Absolute magnetization: 0.0000 μB (∫|ρ↑−ρ↓|, with the PAW one-centre terms)
E sigma→0 (E₀):  -96924.458113 eV

Our DFT code, spin-polarised r²SCAN, polymorph S3, seeded moments: parallel (some lines and columns)
Crystal: 52 atoms, lattice volume = 704.163 Å³
Starting moments: Σ|m| = 52 μB on 52 of 52 sites
SCF iter   1: F=-96787.792471 eV  dr2=1.76e2  M=4.081 μB ∫|m|=10.214 μB
SCF iter   2: F=-96905.482392 eV  dr2=3.67e1  M=0.000 μB ∫|m|=6.431 μB
SCF iter  11: F=-96924.744137 eV  dr2=6.74e-4  M=0.000 μB ∫|m|=0.102 μB
SCF iter  20: F=-96924.745013 eV  dr2=3.59e-10  M=0.000 μB ∫|m|=0.000 μB
SCF converged after 20 iterations
Magnetization: 0.0000 μB (222.0000 up, 222.0000 down)
Absolute magnetization: 0.0001 μB (∫|ρ↑−ρ↓|, with the PAW one-centre terms)
E sigma→0 (E₀):  -96924.745013 eV

Our DFT code, spin-polarised r²SCAN, polymorph S3, seeded moments: opposed 1 (some lines and columns)
Crystal: 52 atoms, lattice volume = 704.163 Å³
Starting moments: Σ|m| = 52 μB on 52 of 52 sites
SCF iter   1: F=-96841.388227 eV  dr2=1.22e2  M=0.000 μB ∫|m|=10.591 μB
SCF iter   2: F=-96915.592202 eV  dr2=1.92e1  M=0.000 μB ∫|m|=8.324 μB
SCF iter  10: F=-96924.743031 eV  dr2=3.45e-4  M=0.000 μB ∫|m|=0.272 μB
SCF iter  19: F=-96924.745013 eV  dr2=3.19e-10  M=0.000 μB ∫|m|=0.000 μB
SCF converged after 19 iterations
Magnetization: 0.0000 μB (222.0000 up, 222.0000 down)
Absolute magnetization: 0.0000 μB (∫|ρ↑−ρ↓|, with the PAW one-centre terms)
E sigma→0 (E₀):  -96924.745013 eV

Our DFT code, spin-polarised r²SCAN, polymorph S3, seeded moments: opposed 2 (some lines and columns)
Crystal: 52 atoms, lattice volume = 704.163 Å³
Starting moments: Σ|m| = 52 μB on 52 of 52 sites
SCF iter   1: F=-96840.611492 eV  dr2=1.23e2  M=-0.000 μB ∫|m|=9.880 μB
SCF iter   2: F=-96915.764338 eV  dr2=1.92e1  M=0.000 μB ∫|m|=7.585 μB
SCF iter  10: F=-96924.742616 eV  dr2=2.72e-4  M=0.000 μB ∫|m|=0.298 μB
SCF iter  19: F=-96924.745013 eV  dr2=2.28e-10  M=0.000 μB ∫|m|=0.000 μB
SCF converged after 19 iterations
Magnetization: 0.0000 μB (222.0000 up, 222.0000 down)
Absolute magnetization: 0.0000 μB (∫|ρ↑−ρ↓|, with the PAW one-centre terms)
E sigma→0 (E₀):  -96924.745013 eV

Our DFT code, spin-polarised r²SCAN, polymorph S45, seeded moments: parallel (some lines and columns)
Crystal: 52 atoms, lattice volume = 727.479 Å³
Starting moments: Σ|m| = 52 μB on 52 of 52 sites
SCF iter   1: F=-96844.397856 eV  dr2=1.21e2  M=0.058 μB ∫|m|=8.516 μB
SCF iter   2: F=-96916.505339 eV  dr2=1.89e1  M=0.000 μB ∫|m|=6.253 μB
SCF iter  10: F=-96924.578968 eV  dr2=1.63e-4  M=0.000 μB ∫|m|=0.307 μB
SCF iter  18: F=-96924.580843 eV  dr2=3.35e-10  M=0.000 μB ∫|m|=0.000 μB
SCF converged after 18 iterations
Magnetization: 0.0000 μB (222.0000 up, 222.0000 down)
Absolute magnetization: 0.0000 μB (∫|ρ↑−ρ↓|, with the PAW one-centre terms)
E sigma→0 (E₀):  -96924.580843 eV

Our DFT code, spin-polarised r²SCAN, polymorph S45, seeded moments: opposed 1 (some lines and columns)
Crystal: 52 atoms, lattice volume = 727.479 Å³
Starting moments: Σ|m| = 52 μB on 52 of 52 sites
SCF iter   1: F=-96842.446844 eV  dr2=1.21e2  M=0.000 μB ∫|m|=10.392 μB
SCF iter   2: F=-96915.747177 eV  dr2=1.87e1  M=0.000 μB ∫|m|=8.162 μB
SCF iter  10: F=-96924.578629 eV  dr2=2.40e-4  M=0.000 μB ∫|m|=0.289 μB
SCF iter  18: F=-96924.580843 eV  dr2=1.06e-9  M=0.000 μB ∫|m|=0.000 μB
SCF converged after 18 iterations
Magnetization: 0.0000 μB (222.0000 up, 222.0000 down)
Absolute magnetization: 0.0000 μB (∫|ρ↑−ρ↓|, with the PAW one-centre terms)
E sigma→0 (E₀):  -96924.580843 eV

Our DFT code, spin-polarised r²SCAN, polymorph S45, seeded moments: opposed 2 (some lines and columns)
Crystal: 52 atoms, lattice volume = 727.479 Å³
Starting moments: Σ|m| = 52 μB on 52 of 52 sites
SCF iter   1: F=-96842.281579 eV  dr2=1.21e2  M=0.000 μB ∫|m|=9.690 μB
SCF iter   2: F=-96915.894410 eV  dr2=1.87e1  M=0.000 μB ∫|m|=7.483 μB
SCF iter  10: F=-96924.578649 eV  dr2=2.33e-4  M=0.000 μB ∫|m|=0.284 μB
SCF iter  19: F=-96924.580843 eV  dr2=2.36e-10  M=0.000 μB ∫|m|=0.000 μB
SCF converged after 19 iterations
Magnetization: 0.0000 μB (222.0000 up, 222.0000 down)
Absolute magnetization: 0.0000 μB (∫|ρ↑−ρ↓|, with the PAW one-centre terms)
E sigma→0 (E₀):  -96924.580843 eV

Our DFT code, spin-polarised r²SCAN, polymorph S5, seeded moments: parallel (some lines and columns)
Crystal: 52 atoms, lattice volume = 725.629 Å³
Starting moments: Σ|m| = 52 μB on 52 of 52 sites
SCF iter   1: F=-96802.269790 eV  dr2=1.63e2  M=3.146 μB ∫|m|=9.683 μB
SCF iter   2: F=-96917.113481 eV  dr2=1.71e1  M=0.000 μB ∫|m|=6.332 μB
SCF iter  10: F=-96924.701370 eV  dr2=2.65e-4  M=0.000 μB ∫|m|=0.271 μB
SCF iter  19: F=-96924.702914 eV  dr2=1.13e-9  M=0.000 μB ∫|m|=0.000 μB
SCF converged after 19 iterations
Magnetization: 0.0000 μB (222.0000 up, 222.0000 down)
Absolute magnetization: 0.0000 μB (∫|ρ↑−ρ↓|, with the PAW one-centre terms)
E sigma→0 (E₀):  -96924.702914 eV

Our DFT code, spin-polarised r²SCAN, polymorph S5, seeded moments: opposed 1 (some lines and columns)
Crystal: 52 atoms, lattice volume = 725.629 Å³
Starting moments: Σ|m| = 52 μB on 52 of 52 sites
SCF iter   1: F=-96841.150339 eV  dr2=1.22e2  M=-0.000 μB ∫|m|=10.322 μB
SCF iter   2: F=-96915.856074 eV  dr2=1.89e1  M=0.000 μB ∫|m|=8.059 μB
SCF iter  10: F=-96924.700550 eV  dr2=3.18e-4  M=0.000 μB ∫|m|=0.298 μB
SCF iter  18: F=-96924.702914 eV  dr2=3.27e-9  M=0.000 μB ∫|m|=0.000 μB
SCF converged after 18 iterations
Magnetization: 0.0000 μB (222.0000 up, 222.0000 down)
Absolute magnetization: 0.0000 μB (∫|ρ↑−ρ↓|, with the PAW one-centre terms)
E sigma→0 (E₀):  -96924.702914 eV

Our DFT code, spin-polarised r²SCAN, polymorph S5, seeded moments: opposed 2 (some lines and columns)
Crystal: 52 atoms, lattice volume = 725.629 Å³
Starting moments: Σ|m| = 52 μB on 52 of 52 sites
SCF iter   1: F=-96841.395943 eV  dr2=1.22e2  M=0.003 μB ∫|m|=9.902 μB
SCF iter   2: F=-96915.985892 eV  dr2=1.89e1  M=0.000 μB ∫|m|=7.561 μB
SCF iter  11: F=-96924.702598 eV  dr2=4.05e-5  M=0.000 μB ∫|m|=0.104 μB
SCF iter  20: F=-96924.702914 eV  dr2=3.47e-10  M=0.000 μB ∫|m|=0.000 μB
SCF converged after 20 iterations
Magnetization: 0.0000 μB (222.0000 up, 222.0000 down)
Absolute magnetization: 0.0000 μB (∫|ρ↑−ρ↓|, with the PAW one-centre terms)
E sigma→0 (E₀):  -96924.702914 eV

Our DFT code, spin-polarised r²SCAN, polymorph S64, seeded moments: parallel (some lines and columns)
Crystal: 52 atoms, lattice volume = 736.642 Å³
Starting moments: Σ|m| = 52 μB on 52 of 52 sites
SCF iter   1: F=-96844.173127 eV  dr2=1.21e2  M=0.089 μB ∫|m|=8.515 μB
SCF iter   2: F=-96916.559848 eV  dr2=1.88e1  M=0.000 μB ∫|m|=6.253 μB
SCF iter  10: F=-96924.584932 eV  dr2=1.67e-4  M=0.000 μB ∫|m|=0.308 μB
SCF iter  18: F=-96924.586828 eV  dr2=4.59e-10  M=0.000 μB ∫|m|=0.000 μB
SCF converged after 18 iterations
Magnetization: 0.0000 μB (222.0000 up, 222.0000 down)
Absolute magnetization: 0.0000 μB (∫|ρ↑−ρ↓|, with the PAW one-centre terms)
E sigma→0 (E₀):  -96924.586828 eV

Our DFT code, spin-polarised r²SCAN, polymorph S64, seeded moments: opposed 1 (some lines and columns)
Crystal: 52 atoms, lattice volume = 736.642 Å³
Starting moments: Σ|m| = 52 μB on 52 of 52 sites
SCF iter   1: F=-96842.481302 eV  dr2=1.21e2  M=-0.000 μB ∫|m|=10.419 μB
SCF iter   2: F=-96915.797143 eV  dr2=1.87e1  M=0.000 μB ∫|m|=8.317 μB
SCF iter  10: F=-96924.584462 eV  dr2=2.46e-4  M=0.000 μB ∫|m|=0.305 μB
SCF iter  18: F=-96924.586828 eV  dr2=1.37e-9  M=0.000 μB ∫|m|=0.000 μB
SCF converged after 18 iterations
Magnetization: 0.0000 μB (222.0000 up, 222.0000 down)
Absolute magnetization: 0.0000 μB (∫|ρ↑−ρ↓|, with the PAW one-centre terms)
E sigma→0 (E₀):  -96924.586828 eV

Our DFT code, spin-polarised r²SCAN, polymorph S64, seeded moments: opposed 2 (some lines and columns)
Crystal: 52 atoms, lattice volume = 736.642 Å³
Starting moments: Σ|m| = 52 μB on 52 of 52 sites
SCF iter   1: F=-96842.749480 eV  dr2=1.21e2  M=0.000 μB ∫|m|=9.932 μB
SCF iter   2: F=-96915.893853 eV  dr2=1.87e1  M=0.000 μB ∫|m|=7.675 μB
SCF iter  10: F=-96924.584498 eV  dr2=2.61e-4  M=0.000 μB ∫|m|=0.298 μB
SCF iter  19: F=-96924.586828 eV  dr2=4.31e-10  M=0.000 μB ∫|m|=0.000 μB
SCF converged after 19 iterations
Magnetization: 0.0000 μB (222.0000 up, 222.0000 down)
Absolute magnetization: 0.0000 μB (∫|ρ↑−ρ↓|, with the PAW one-centre terms)
E sigma→0 (E₀):  -96924.586828 eV

Our DFT code, spin-polarised r²SCAN, polymorph S65, seeded moments: parallel (some lines and columns)
Crystal: 52 atoms, lattice volume = 735.186 Å³
Starting moments: Σ|m| = 52 μB on 52 of 52 sites
SCF iter   1: F=-96844.288863 eV  dr2=1.21e2  M=0.074 μB ∫|m|=8.518 μB
SCF iter   2: F=-96916.537473 eV  dr2=1.89e1  M=0.000 μB ∫|m|=6.257 μB
SCF iter  10: F=-96924.581139 eV  dr2=1.66e-4  M=0.000 μB ∫|m|=0.306 μB
SCF iter  18: F=-96924.583000 eV  dr2=3.75e-10  M=0.000 μB ∫|m|=0.000 μB
SCF converged after 18 iterations
Magnetization: 0.0000 μB (222.0000 up, 222.0000 down)
Absolute magnetization: 0.0000 μB (∫|ρ↑−ρ↓|, with the PAW one-centre terms)
E sigma→0 (E₀):  -96924.583000 eV

Our DFT code, spin-polarised r²SCAN, polymorph S65, seeded moments: opposed 1 (some lines and columns)
Crystal: 52 atoms, lattice volume = 735.186 Å³
Starting moments: Σ|m| = 52 μB on 52 of 52 sites
SCF iter   1: F=-96841.510666 eV  dr2=1.22e2  M=-0.000 μB ∫|m|=10.575 μB
SCF iter   2: F=-96915.766685 eV  dr2=1.87e1  M=0.000 μB ∫|m|=8.338 μB
SCF iter  10: F=-96924.580651 eV  dr2=2.73e-4  M=0.000 μB ∫|m|=0.304 μB
SCF iter  19: F=-96924.583000 eV  dr2=3.51e-10  M=0.000 μB ∫|m|=0.000 μB
SCF converged after 19 iterations
Magnetization: 0.0000 μB (222.0000 up, 222.0000 down)
Absolute magnetization: 0.0000 μB (∫|ρ↑−ρ↓|, with the PAW one-centre terms)
E sigma→0 (E₀):  -96924.583000 eV

Our DFT code, spin-polarised r²SCAN, polymorph S65, seeded moments: opposed 2 (some lines and columns)
Crystal: 52 atoms, lattice volume = 735.186 Å³
Starting moments: Σ|m| = 52 μB on 52 of 52 sites
SCF iter   1: F=-96842.869273 eV  dr2=1.20e2  M=0.000 μB ∫|m|=9.702 μB
SCF iter   2: F=-96915.880974 eV  dr2=1.87e1  M=0.000 μB ∫|m|=7.658 μB
SCF iter  10: F=-96924.580793 eV  dr2=2.60e-4  M=0.000 μB ∫|m|=0.286 μB
SCF iter  19: F=-96924.583000 eV  dr2=3.28e-10  M=0.000 μB ∫|m|=0.000 μB
SCF converged after 19 iterations
Magnetization: 0.0000 μB (222.0000 up, 222.0000 down)
Absolute magnetization: 0.0000 μB (∫|ρ↑−ρ↓|, with the PAW one-centre terms)
E sigma→0 (E₀):  -96924.583000 eV
